# Thermal conductivity of the lattice: KAsPo3, polymorph S51

The DFT runs are in VASP (r²SCAN+rVV10).

The nominal charges in KAsPo3 are K +1, As +5 and Po -2.

Thermal conductivity of the lattice of polymorph S51, from three-phonon and isotope scattering in PET-MAD (phono3py, relaxation times, with the terms between branches)
| T (K) | Mean over directions (W/(m K)) | Share from coherence between branches |
| --- | --- | --- |
| 100 | 0.275 | 53% |
| 200 | 0.213 | 69% |
| 300 | 0.187 | 77% |
| 600 | 0.152 | 86% |
| 900 | 0.135 | 89% |

At 300 K, in W/(m K)
| Mean | Error bar | Along a | Along b | Along c | Mean with 30 nm grains |
| --- | --- | --- | --- | --- | --- |
| 0.19 | ±0.11 | 0.228 | 0.161 | 0.166 | 0.184 |

Sources of the error bar of S51, added in quadrature
| Source | Arithmetic | Change (W/(m K)) |
| --- | --- | --- |
| Mesh, carried on to an endless one | (0.187 − 0.175)/(∛(270/84) − 1) | 0.025 |
| Range of the constants | 0.283 − 0.175 | 0.108 |
| The potential against DFT, in the particle part | 0.043 × (0.97²/0.92^3.5 − 1) | 0.011 |
| The potential against DFT, in the coherence | 0.143 × (1/√0.92 − 1) | 0.006 |

Diffusivity κ/C and effusivity √(κC) of S51, from the mean conductivity and the harmonic heat capacity
| T (K) | κ (W/(m K)) | C (MJ/(m³ K)) | Diffusivity (mm²/s) | Effusivity (W √s/(m² K)) |
| --- | --- | --- | --- | --- |
| 100 | 0.275 | 0.893 | 0.308 | 500 |
| 300 | 0.187 | 0.996 | 0.188 | 430 |
| 600 | 0.152 | 1.01 | 0.151 | 390 |

The modes of S51 at 300 K, with medians weighted by the heat carried as particles
| Median frequency (THz) | Speed (km/s) | Lifetime (ps) | Mean free path (nm) |
| --- | --- | --- | --- |
| 0.4 | 1.53 | 0.70 | 1.7 |

Anharmonicity of S51
| T (K) | Width ÷ frequency, capped at 100%, mean by heat capacity | Heat capacity in overdamped modes | Anharmonic share of the rms force |
| --- | --- | --- | --- |
| 100 | 8.3% | 0.0% | 21% |
| 300 | 22.5% | 1.6% | 38% |
| 600 | 40.9% | 9.0% | 52% |

The potential's forces over r²SCAN+rVV10's, in a shaken cell of S51
| Part | Ratio | Rms miss |
| --- | --- | --- |
| Harmonic | 0.92 | 12% |
| Anharmonic | 0.97 | 14% |

Limits and warnings
The bar is the mean's alone, and covers the mesh and the range of the third-order constants, and the potential's difference from DFT. It doesn't cover the harmonic supercell's size, four-phonon scattering, the shift of frequencies with temperature or defects, which may matter more.
In S51 a shorter range for the third-order constants changes the value by 62%, so it isn't converged in that range.
In S51 the modes' widths at 300 K average 23% of their frequencies, counting none as over 100%, and modes wider than their frequency hold 1.6% of the heat capacity. The theory takes the widths to be small, so the value is far rougher than its bar.
This is the lattice's part alone. If it is a metal, as in the DFT that relaxed it, the electrons carry heat too and scatter the phonons, and both are left out.
For these phonons DFT's structure of S51 was relaxed afresh in PET-MAD, which changed it by 5.0% in volume and up to 1.13 Å in an atom's place. The phonons are those of the result, which can differ from the search's structure too.
With the force constants interpolated between the supercell's own wave vectors, S51 has imaginary modes down to 0.68i THz, which are left out of any sum that meets them. At q = (0, 1/2, 1/2) in the conventional cell's reciprocal axes, interpolation gives 0.68i THz, and a supercell that holds that wave vector gives 0.19 THz. So that mode is an artefact of the interpolation. False softness tends to overstate the atoms' thermal motion, and makes other values that hang on the lowest modes less sure.
In S51 52% of the rms force at 600 K isn't harmonic, so its values at that temperature and above are rough.
For K in S51 46% of the rms force isn't harmonic at 300 K, so that element's motion is rough from there.
No separate long-range electric term is added to the phonons, so the splitting of longitudinal from transverse optical modes is missing at Γ and rough near it.
The values are for a perfect crystal, and assume that the phase survives at each temperature.

Potential
The potential here is PET-MAD (pet-mad-s v1.6.0), an open one that learned r²SCAN and covers these elements. It has no spin–orbit coupling, and no bar covers that. Po is given a mass of 208.98, and the heat and damage of radioactive decay are left out.

Wall time and hardware
The test of anharmonicity, the third-order constants and phono3py's three runs, in PET-MAD, for S51 (30 atoms in the cell): 3,183 s on 60 CPU cores, of which the potential used 32.
Three self-consistent points with forces in r²SCAN+rVV10 (VASP, without symmetry), for S51 (30 atoms in the cell): 24 min on 60 CPU cores.


